# A shear to the peak of the stress for S1: Rb3Sb5Br28

Its self-consistent runs, the preliminary ones and those for corrections included. Energies and band edges depend on the cutoff and k-points, and different programs and functionals share no zero. A gap that is reported also takes in k-points off these meshes
| Program | Functional | Cutoff (eV) | Cell | Å³/atom | k-points | Energy (eV) | Band edges on its mesh (eV) | Pressure (GPa) | Largest force (eV/Å) |
| --- | --- | --- | --- | --- | --- | --- | --- | --- | --- |
| Our DFT code | r2scan+rvv10 | 500 | Rb3Sb5Br28 | 34.430 | 14 | −120502.97890 | 2.1041 2.9796 | 0.000 | 0.0007 |
| Our DFT code | r2scan+rvv10 | 500 | Rb3Sb5Br28 | 34.430 | 19 | −120502.97893 | 2.1042 2.9796 | 0.000 | 0.0006 |
| Our DFT code | r2scan+rvv10 | 500 | Rb3Sb5Br28 | 34.430 | 19 | −120502.97667 | 2.1028 2.9765 | 0.008 | 0.0012 |
| Our DFT code | r2scan+rvv10 | 500 | Rb3Sb5Br28 | 34.774 | 19 | −120502.97099 | 1.9813 2.8885 | −0.105 | 0.0011 |
| Our DFT code | r2scan+rvv10 | 500 | Rb3Sb5Br28 | 34.774 | 19 | −120502.97081 | 2.0161 2.8908 | −0.101 | 0.0012 |
| Our DFT code | r2scan+rvv10 | 500 | Rb3Sb5Br28 | 34.774 | 19 | −120502.97074 | 2.0195 2.8701 | −0.096 | 0.0010 |
| Our DFT code | r2scan+rvv10 | 500 | Rb3Sb5Br28 | 34.430 | 19 | −120502.97442 | 2.1064 2.9777 | 0.005 | 0.0008 |
| Our DFT code | r2scan+rvv10 | 500 | Rb3Sb5Br28 | 34.430 | 19 | −120502.97543 | 2.1022 2.9826 | 0.007 | 0.0017 |
| Our DFT code | r2scan+rvv10 | 500 | Rb3Sb5Br28 | 34.455 | 19 | −120502.97682 | 2.0912 2.9713 | −0.000 | 0.0008 |
| Our DFT code | r2scan+rvv10 | 500 | Rb3Sb5Br28 | 34.532 | 19 | −120502.94821 | 2.0588 2.9460 | 0.024 | 0.0013 |
| Our DFT code | r2scan+rvv10 | 500 | Rb3Sb5Br28 | 34.608 | 19 | −120502.94848 | 2.0477 2.9223 | −0.002 | 0.0013 |
| Our DFT code | r2scan+rvv10 | 500 | Rb3Sb5Br28 | 34.604 | 19 | −120502.94856 | 2.0456 2.9251 | −0.000 | 0.0011 |
| Our DFT code | r2scan+rvv10 | 500 | Rb3Sb5Br28 | 34.803 | 19 | −120502.86917 | 2.0012 2.8716 | 0.029 | 0.0006 |
| Our DFT code | r2scan+rvv10 | 500 | Rb3Sb5Br28 | 34.884 | 19 | −120502.87263 | 1.9693 2.8441 | −0.005 | 0.0012 |
| Our DFT code | r2scan+rvv10 | 500 | Rb3Sb5Br28 | 34.872 | 19 | −120502.87251 | 1.9768 2.8462 | −0.001 | 0.0006 |
| Our DFT code | r2scan+rvv10 | 500 | Rb3Sb5Br28 | 35.139 | 19 | −120502.77598 | 1.9170 2.7642 | −0.006 | 0.0015 |
| Our DFT code | r2scan+rvv10 | 500 | Rb3Sb5Br28 | 35.113 | 19 | −120502.77872 | 1.9191 2.7625 | 0.001 | 0.0012 |
| Our DFT code | r2scan+rvv10 | 500 | Rb3Sb5Br28 | 35.117 | 19 | −120502.77860 | 1.9197 2.7603 | 0.002 | 0.0007 |
| Our DFT code | r2scan+rvv10 | 500 | Rb3Sb5Br28 | 35.360 | 19 | −120502.67576 | 1.8694 2.6884 | −0.017 | 0.0011 |
| Our DFT code | r2scan+rvv10 | 500 | Rb3Sb5Br28 | 35.313 | 19 | −120502.67704 | 1.8798 2.6966 | −0.006 | 0.0010 |
| Our DFT code | r2scan+rvv10 | 500 | Rb3Sb5Br28 | 35.292 | 19 | −120502.67707 | 1.8837 2.7008 | −0.001 | 0.0010 |
| Our DFT code | r2scan+rvv10 | 500 | Rb3Sb5Br28 | 35.466 | 19 | −120502.72941 | 1.8355 2.6623 | −0.072 | 0.0002 |
| Our DFT code | r2scan+rvv10 | 500 | Rb3Sb5Br28 | 35.239 | 19 | −120502.74830 | 1.8954 2.7296 | −0.020 | 0.0005 |
| Our DFT code | r2scan+rvv10 | 500 | Rb3Sb5Br28 | 35.191 | 19 | −120502.74739 | 1.9186 2.7429 | −0.001 | 0.0017 |
| Our DFT code | r2scan+rvv10 | 500 | Rb3Sb5Br28 | 35.193 | 19 | −120502.74737 | 1.9181 2.7423 | 0.001 | 0.0019 |
| Our DFT code | r2scan+rvv10 | 500 | Rb3Sb5Br28 | 35.205 | 19 | −120502.72939 | 1.9028 2.7286 | 0.007 | 0.0015 |
| Our DFT code | r2scan+rvv10 | 500 | Rb3Sb5Br28 | 35.230 | 19 | −120502.72936 | 1.8977 2.7219 | 0.000 | 0.0013 |
| Our DFT code | r2scan+rvv10 | 500 | Rb3Sb5Br28 | 35.243 | 19 | −120502.77697 | 1.8896 2.7199 | −0.030 | 0.0005 |
| Our DFT code | r2scan+rvv10 | 500 | Rb3Sb5Br28 | 35.085 | 19 | −120502.78481 | 1.9172 2.7731 | 0.014 | 0.0006 |
| Our DFT code | r2scan+rvv10 | 500 | Rb3Sb5Br28 | 35.149 | 19 | −120502.78686 | 1.9064 2.7527 | −0.004 | 0.0019 |
| Our DFT code | r2scan+rvv10 | 500 | Rb3Sb5Br28 | 35.139 | 19 | −120502.78676 | 1.9100 2.7551 | −0.001 | 0.0008 |
| Our DFT code | r2scan+rvv10 | 500 | Rb3Sb5Br28 | 35.261 | 19 | −120502.70359 | 1.8911 2.7110 | 0.002 | 0.0011 |
| Our DFT code | r2scan+rvv10 | 500 | Rb3Sb5Br28 | 35.322 | 19 | −120502.65141 | 1.8697 2.6915 | −0.024 | 0.0011 |
| Our DFT code | r2scan+rvv10 | 500 | Rb3Sb5Br28 | 35.207 | 19 | −120502.78745 | 1.8805 2.7278 | −0.026 | 0.0003 |
| Our DFT code | r2scan+rvv10 | 500 | Rb3Sb5Br28 | 34.987 | 19 | −120502.79610 | 1.9249 2.7948 | 0.036 | 0.0019 |
| Our DFT code | r2scan+rvv10 | 500 | Rb3Sb5Br28 | 35.159 | 19 | −120502.80043 | 1.8933 2.7510 | −0.014 | 0.0019 |
| Our DFT code | r2scan+rvv10 | 500 | Rb3Sb5Br28 | 35.124 | 19 | −120502.80031 | 1.9040 2.7598 | −0.000 | 0.0009 |
